# A search for the first reaction for F1-1: Ba12Mg7Be2As6Cl24

Its self-consistent runs, the preliminary ones and those for corrections included. Energies and band edges depend on the cutoff and k-points, and different programs and functionals share no zero
| Program | Functional | Cutoff (eV) | Cell | Å³/atom | k-points | Energy (eV) | Pressure (GPa) | Largest force (eV/Å) |
| --- | --- | --- | --- | --- | --- | --- | --- | --- |
| VASP | r2scan+rvv10 (spin) | 500 | Mg24As16 | 23.670 | 3 | −356.75130 |  | 0.0248 |
| VASP | r2scan+rvv10 | 600 | Mg24As16 | 23.324 | 3 | −356.80963 | 0.010 | 0.0025 |
| VASP | r2scan+rvv10 | 600 | Mg24As16 | 23.324 | 4 | −356.83126 | 0.024 | 0.0031 |
| VASP | r2scan+rvv10 (spin) | 500 | Ba4Cl8 | 29.701 | 8 | −191.42531 |  | 0.0569 |
| VASP | r2scan+rvv10 | 600 | Ba4Cl8 | 28.907 | 6 | −191.47069 | 0.034 | 0.0091 |
| VASP | r2scan+rvv10 | 600 | Ba4Cl8 | 28.907 | 18 | −191.47476 | 0.089 | 0.0081 |
| VASP | r2scan+rvv10 (spin) | 500 | Mg1Be2As2 | 15.918 | 12 | −43.49693 |  | 0.1117 |
| VASP | r2scan+rvv10 | 600 | Mg1Be2As2 | 15.760 | 12 | −43.50403 | −0.032 | 0.0061 |
| VASP | r2scan+rvv10 | 600 | Mg1Be2As2 | 15.760 | 38 | −43.55583 | −0.034 | 0.0327 |
| VASP | r2scan+rvv10 (spin) | 500 | As6W4 | 17.597 | 13 | −299.50187 |  | 0.3338 |
| VASP | r2scan+rvv10 | 600 | As6W4 | 17.294 | 20 | −299.57350 | −0.046 | 0.0094 |
| VASP | r2scan+rvv10 (spin) | 500 | As6W4 | 17.294 | 43 | −299.56063 |  | 0.1368 |
| VASP | r2scan+rvv10 | 500 | As6W4 | 17.294 | 43 | −299.56063 |  | 0.1366 |
| VASP | r2scan+rvv10 | 600 | As6W4 | 17.294 | 85 | −299.59791 | −0.158 | 0.1422 |
| VASP | r2scan+rvv10 (spin) | 500 | Be8W4 | 10.302 | 8 | −250.98929 |  | 0.0808 |
| VASP | r2scan+rvv10 | 600 | Be8W4 | 10.356 | 10 | −250.99548 | 0.008 | 0.0031 |
| VASP | r2scan+rvv10 (spin) | 500 | Be8W4 | 10.356 | 24 | −250.94542 |  | 0.0888 |
| VASP | r2scan+rvv10 | 500 | Be8W4 | 10.356 | 24 | −250.94542 |  | 0.0887 |
| VASP | r2scan+rvv10 | 600 | Be8W4 | 10.356 | 48 | −251.00292 | −0.086 | 0.0371 |
| VASP | r2scan+rvv10 (spin) | 500 | Be4W6 | 12.408 | 12 | −337.99620 |  | 0.1679 |
| VASP | r2scan+rvv10 | 600 | Be4W6 | 12.294 | 15 | −337.96478 | 0.154 | 0.0109 |
| VASP | r2scan+rvv10 (spin) | 500 | Be4W6 | 12.294 | 30 | −337.92137 |  | 0.0302 |
| VASP | r2scan+rvv10 | 500 | Be4W6 | 12.294 | 30 | −337.92137 |  | 0.0296 |
| VASP | r2scan+rvv10 | 600 | Be4W6 | 12.294 | 54 | −337.99551 | 0.080 | 0.0289 |
